# A search under pressure: Yb2Os3S8O24

DFT here is VASP in r²SCAN+rVV10.

Yb2S3O12 at 0.5 GPa, as DFT relaxed it:
C2/c; a 20.699, b 6.479, c 6.693, α 90.0, β 108.0, γ 90.0
Yb 8f 0.366 0.652 0.848
S 8f 0.181 0.686 0.696
S 4e 0.000 0.163 0.250
O 8f 0.147 0.818 0.509
O 8f 0.323 0.688 0.124
O 8f 0.355 0.993 0.812
O 8f 0.251 0.650 0.703
O 8f 0.450 0.529 0.302
O 8f 0.463 0.793 0.071
Yb has 7 O at 2.20–2.41 Å; S has 4 O at 1.45–1.50 Å.

VASP's OSZICAR for Yb2S3O12 at 0.5 GPa, and the stress from its OUTCAR, to which the script adds a correction for the finite basis (the Pulay stress):
DAV:  11    -0.398685703600E+03   -0.65863E+00   -0.56922E+00 36966   0.964E+00    0.895E+01
DAV:  12    -0.401931946527E+03   -0.32462E+01   -0.37148E+00 34842   0.789E+01    0.101E+02
DAV:  13    -0.397544657572E+03    0.43873E+01   -0.13028E+01 31116   0.101E+02    0.661E+01
DAV:  14    -0.398394086583E+03   -0.84943E+00   -0.42754E+00 32133   0.350E+01    0.104E+02
DAV:  15    -0.398519430969E+03   -0.12534E+00   -0.10417E+00 34167   0.476E+00    0.111E+02
DAV:  16    -0.398527595978E+03   -0.81650E-02   -0.17628E-01 37785   0.253E+00    0.105E+02
DAV:  17    -0.398848614205E+03   -0.32102E+00   -0.22343E-01 32025   0.497E+00    0.117E+02
DAV:  18    -0.399046012703E+03   -0.19740E+00   -0.93194E-01 29730   0.529E+01    0.151E+02
DAV:  19    -0.399176003751E+03   -0.12999E+00   -0.42273E-01 33123   0.114E+01    0.153E+02
DAV:  20    -0.399253695305E+03   -0.77692E-01   -0.35088E-01 34383   0.105E+01    0.154E+02
DAV:  21    -0.399297810644E+03   -0.44115E-01   -0.99014E-02 36021   0.730E+00    0.156E+02
DAV:  22    -0.399353624889E+03   -0.55814E-01   -0.76898E-02 37065   0.487E+00    0.162E+02
DAV:  23    -0.399298154168E+03    0.55471E-01   -0.27921E-02 36327   0.521E+00    0.157E+02
DAV:  24    -0.399265843844E+03    0.32310E-01   -0.17119E-02 35004   0.729E+00    0.153E+02
DAV:  25    -0.399154172004E+03    0.11167E+00   -0.81299E-02 29748   0.171E+01    0.132E+02
DAV:  26    -0.399097408395E+03    0.56764E-01   -0.70615E-02 36579   0.728E+00    0.119E+02
DAV:  27    -0.399100323986E+03   -0.29156E-02   -0.67853E-02 35274   0.170E+00    0.116E+02
DAV:  28    -0.399063636353E+03    0.36688E-01   -0.18235E-02 31647   0.888E+00    0.112E+02
DAV:  29    -0.399075707794E+03   -0.12071E-01   -0.11477E-02 35256   0.186E+00    0.106E+02
DAV:  30    -0.399136167476E+03   -0.60460E-01   -0.12261E-02 31458   0.628E+00    0.962E+01
DAV:  31    -0.399155333459E+03   -0.19166E-01   -0.63802E-03 34176   0.505E+00    0.886E+01
DAV:  32    -0.399171945205E+03   -0.16612E-01   -0.13192E-02 30747   0.107E+01    0.845E+01
DAV:  33    -0.399174256149E+03   -0.23109E-02   -0.10441E-02 35283   0.540E+00    0.810E+01
DAV:  34    -0.399166008813E+03    0.82473E-02   -0.15306E-02 34338   0.494E+00    0.809E+01
DAV:  35    -0.399155020635E+03    0.10988E-01   -0.14035E-02 32952   0.119E+00    0.785E+01
DAV:  36    -0.399155883408E+03   -0.86277E-03   -0.43773E-03 36003   0.330E-01    0.782E+01
DAV:  37    -0.399155627094E+03    0.25631E-03   -0.99229E-04 33492   0.347E-01    0.785E+01
DAV:  38    -0.399154844912E+03    0.78218E-03   -0.26171E-04 25824   0.135E+00    0.779E+01
DAV:  39    -0.399160673079E+03   -0.58282E-02   -0.73186E-03 29748   0.402E+00    0.688E+01
DAV:  40    -0.399164744807E+03   -0.40717E-02   -0.40317E-03 31809   0.123E+00    0.670E+01
DAV:  41    -0.399149776593E+03    0.14968E-01   -0.78585E-03 30666   0.405E+00    0.606E+01
DAV:  42    -0.399146206905E+03    0.35697E-02   -0.45339E-03 34662   0.359E+00    0.525E+01
DAV:  43    -0.399132830566E+03    0.13376E-01   -0.10671E-02 30558   0.834E+00    0.403E+01
DAV:  44    -0.399128942113E+03    0.38885E-02   -0.15777E-02 36768   0.301E+00    0.330E+01
DAV:  45    -0.399133930171E+03   -0.49881E-02   -0.73929E-03 36948   0.132E+00    0.329E+01
DAV:  46    -0.399130561087E+03    0.33691E-02   -0.16008E-03 35580   0.123E+00    0.310E+01
DAV:  47    -0.399133394693E+03   -0.28336E-02   -0.11468E-03 35202   0.130E+00    0.271E+01
DAV:  48    -0.399132919919E+03    0.47477E-03   -0.29701E-03 34446   0.249E+00    0.225E+01
DAV:  49    -0.399136043765E+03   -0.31238E-02   -0.15601E-03 33645   0.225E+00    0.209E+01
DAV:  50    -0.399134533858E+03    0.15099E-02   -0.68524E-03 32943   0.405E+00    0.157E+01
DAV:  51    -0.399133936846E+03    0.59701E-03   -0.88078E-03 33870   0.255E+00    0.110E+01
DAV:  52    -0.399138017503E+03   -0.40807E-02   -0.63577E-03 34383   0.390E+00    0.534E+00
DAV:  53    -0.399136763521E+03    0.12540E-02   -0.43720E-03 35184   0.179E+00    0.529E+00
DAV:  54    -0.399135802415E+03    0.96111E-03   -0.26315E-03 36444   0.933E-01    0.440E+00
DAV:  55    -0.399135027049E+03    0.77537E-03   -0.71152E-04 29253   0.183E+00    0.439E+00
DAV:  56    -0.399133851310E+03    0.11757E-02   -0.98773E-04 28722   0.216E+00    0.372E+00
DAV:  57    -0.399133043663E+03    0.80765E-03   -0.42548E-03 30522   0.264E+00    0.297E+00
DAV:  58    -0.399133608290E+03   -0.56463E-03   -0.37040E-03 32754   0.498E-01    0.286E+00
DAV:  59    -0.399133799309E+03   -0.19102E-03   -0.48959E-04 34941   0.594E-01    0.278E+00
DAV:  60    -0.399134088775E+03   -0.28947E-03   -0.25951E-04 28227   0.562E-01    0.272E+00
DAV:  61    -0.399133809895E+03    0.27888E-03   -0.60545E-04 31404   0.155E+00    0.275E+00
DAV:  62    -0.399134403156E+03   -0.59326E-03   -0.36203E-04 26319   0.173E+00    0.254E+00
DAV:  63    -0.399134298154E+03    0.10500E-03   -0.23864E-04 27723   0.103E+00    0.240E+00
DAV:  64    -0.399134027909E+03    0.27025E-03   -0.31109E-04 31233   0.785E-01    0.220E+00
DAV:  65    -0.399133933890E+03    0.94019E-04   -0.22768E-04 28650   0.549E-01    0.230E+00
DAV:  66    -0.399133959825E+03   -0.25935E-04   -0.17096E-04 23718   0.350E-01    0.224E+00
DAV:  67    -0.399133938911E+03    0.20914E-04   -0.47444E-05 18615   0.279E-01    0.217E+00
DAV:  68    -0.399133968752E+03   -0.29841E-04   -0.26829E-05 15357   0.280E-01    0.221E+00
DAV:  69    -0.399133967873E+03    0.87883E-06   -0.63316E-05 21036   0.747E-01
   1 F= -.39913397E+03 E0= -.39913397E+03  d E =-.184797E-24  mag=     4.0000
  in kB      -1.04323    -0.25058     1.63418     0.00000    -0.00000     1.27954
  external pressure =        0.11 kB  Pullay stress =        0.00 kB

SO2 at 0.5 GPa, as DFT relaxed it:
Aea2; a 5.788, b 5.729, c 5.903, α 90.0, β 90.0, γ 90.0
S 4a 0.500 0.000 0.493
O 8b 0.355 0.155 0.622
S has 2 O at 1.44 Å.

VASP's OSZICAR for SO2 at 0.5 GPa, and the stress from its OUTCAR, to which the script adds a correction for the finite basis (the Pulay stress):
       N       E                     dE             d eps       ncg     rms          rms(c)
DAV:   1    -0.451529775976E+02   -0.45153E+02   -0.12134E+00  3184   0.172E+01    0.136E+00
DAV:   2    -0.451457502237E+02    0.72274E-02   -0.44597E-02  3712   0.176E+00    0.825E-01
DAV:   3    -0.451448016428E+02    0.94858E-03   -0.75525E-03  3456   0.620E-01    0.243E-01
DAV:   4    -0.451449645545E+02   -0.16291E-03   -0.81281E-04  4208   0.299E-01    0.646E-02
DAV:   5    -0.451449484698E+02    0.16085E-04   -0.11448E-04  3464   0.856E-02    0.208E-02
DAV:   6    -0.451449527886E+02   -0.43188E-05   -0.23334E-05  4320   0.559E-02    0.461E-03
DAV:   7    -0.451449530273E+02   -0.23870E-06   -0.59306E-07  2192   0.836E-03
   1 F= -.45144953E+02 E0= -.45144953E+02  d E =-.142741E-24
  in kB       3.38777     3.24548     2.93300     0.00000     0.00000     0.00000
  external pressure =        3.19 kB  Pullay stress =        0.00 kB

OsS2 at 0.5 GPa, as DFT relaxed it:
Pa-3; a 5.622, b 5.622, c 5.622, α 90.0, β 90.0, γ 90.0
Os 4b 0.500 0.000 0.000
S 8c 0.885 0.615 0.385
Os has 6 neighbours at 2.35 Å; S has 4 neighbours at 2.24–2.35 Å.

VASP's OSZICAR for OsS2 at 0.5 GPa, and the stress from its OUTCAR, to which the script adds a correction for the finite basis (the Pulay stress):
       N       E                     dE             d eps       ncg     rms          rms(c)
DAV:   1    -0.284389656626E+03   -0.28439E+03   -0.25362E+00  1736   0.790E+00    0.169E+01
DAV:   2    -0.284406742460E+03   -0.17086E-01   -0.10948E-01  1964   0.116E+00    0.113E+01
DAV:   3    -0.284418279776E+03   -0.11537E-01   -0.36501E-02  1900   0.796E-01    0.156E+00
DAV:   4    -0.284412717283E+03    0.55625E-02   -0.11627E-02  1828   0.467E-01    0.307E-01
DAV:   5    -0.284413076213E+03   -0.35893E-03   -0.18069E-03  1952   0.136E-01    0.100E-01
DAV:   6    -0.284413084360E+03   -0.81470E-05   -0.32873E-05  1800   0.227E-02    0.106E-01
DAV:   7    -0.284413085227E+03   -0.86663E-06   -0.26234E-05  1768   0.228E-02
   1 F= -.28441309E+03 E0= -.28441308E+03  d E =-.652682E-06
  in kB       1.90893     1.90893     1.90893    -0.00000    -0.00000     0.00000
  external pressure =        1.91 kB  Pullay stress =        0.00 kB
